# HSE06 in a strained film for S473: Mn2Si3S9O

Its self-consistent runs, the preliminary ones and those for corrections included. Energies and band edges depend on the cutoff and k-points, and different programs and functionals share no zero. A gap that is reported also takes in k-points off these meshes
| Program | Functional | Cutoff (eV) | Cell | Å³/atom | k-points | Energy (eV) | Band edges on its mesh (eV) | Pressure (GPa) | Largest force (eV/Å) |
| --- | --- | --- | --- | --- | --- | --- | --- | --- | --- |
| Our DFT code | r2scan+rvv10 (spin) | 500 | Mn2Si3O1S9 | 20.716 | 43 | −18448.57626 |  | −0.019 | 0.0022 |
| Our DFT code | r2scan+rvv10 (spin) | 500 | Mn2Si3O1S9 | 20.925 | 43 | −18448.56825 |  | −0.364 | 0.0020 |
| Our DFT code | r2scan+rvv10 (spin) | 500 | Mn2Si3O1S9 | 20.925 | 43 | −18448.57548 |  | −0.168 | 0.0006 |
| Our DFT code | r2scan+rvv10 (spin) | 500 | Mn2Si3O1S9 | 20.925 | 43 | −18448.55936 |  | −0.564 | 0.0009 |
| Our DFT code | r2scan+rvv10 (spin) | 500 | Mn2Si3O1S9 | 20.716 | 43 | −18448.57606 |  | −0.027 | 0.0006 |
| Our DFT code | r2scan+rvv10 (spin) | 500 | Mn2Si3O1S9 | 20.612 | 43 | −18448.57317 |  | 0.362 | 0.0020 |
| Our DFT code | r2scan+rvv10 (spin) | 500 | Mn2Si3O1S9 | 20.822 | 43 | −18448.56828 |  | −0.389 | 0.0008 |
| Our DFT code | r2scan+rvv10 (spin) | 500 | Mn2Si3O1S9 | 20.607 | 43 | −18448.57315 |  | 0.366 | 0.0019 |
| Our DFT code | r2scan+rvv10 (spin) | 500 | Mn2Si3O1S9 | 20.826 | 43 | −18448.56831 |  | −0.392 | 0.0008 |
| Our DFT code | hse06 (spin) | 500 | Mn2Si3O1S9 | 20.716 | 13 | −18405.15717 | 5.3258 5.8188 |  |  |
| Our DFT code | pbe (U, spin) | 500 | Mn2Si3O1S9 | 20.716 | 6 | −18396.31617 |  | 4.242 | 0.8679 |
| Our DFT code | pbe (U, spin) | 420 | Mn2Si3O1S9 | 20.716 | 6 | −18396.30451 |  |  |  |
| Our DFT code | pbe (U, spin) | 500 | Mn2Si3O1S9 | 20.716 | 6 | −18396.31617 |  | 4.242 | 0.8678 |
| Our DFT code | hse06 (U for its start only, spin) | 500 | Mn2Si3O1S9 | 20.716 | 13 | −18405.15717 | 5.3255 5.8187 |  |  |
| Our DFT code | r2scan+rvv10 (spin) | 500 | Mn2Si3O1S9 | 20.607 | 43 | −18448.57315 |  |  |  |
| Our DFT code | r2scan+rvv10 (spin) | 500 | Mn2Si3O1S9 | 20.716 | 43 | −18448.57626 |  |  |  |
| Our DFT code | r2scan+rvv10 (spin) | 500 | Mn2Si3O1S9 | 20.826 | 43 | −18448.56831 |  |  |  |
| Our DFT code | hse06 (spin) | 500 | Mn2Si3O1S9 | 20.607 | 13 | −18405.13899 | 5.4187 5.9216 |  |  |
| Our DFT code | hse06 (spin) | 500 | Mn2Si3O1S9 | 20.716 | 13 | −18405.15387 | 5.3215 5.8306 |  |  |
| Our DFT code | hse06 (spin) | 500 | Mn2Si3O1S9 | 20.826 | 13 | −18405.15823 | 5.2259 5.7399 |  |  |
